# A search for hops corrected by DFT for F1-1: Li18ScAlCrGa2FeP12

Its self-consistent runs
| Program | Functional | Cutoff (eV) | Cell | Å³/atom | k-points | Energy (eV) | Pressure (GPa) | Largest force (eV/Å) |
| --- | --- | --- | --- | --- | --- | --- | --- | --- |
| VASP | r2scan+rvv10 (spin, charge -1) | 600 | Li35Sc2Cr2Fe2Ga4Al2P24 | 16.608 | 3 | −553.12526 | 1.292 | 0.4899 |
| VASP | r2scan+rvv10 (spin, charge -1) | 600 | Li35Sc2Cr2Fe2Ga4Al2P24 | 16.608 | 3 | −553.19093 | 1.040 | 0.1719 |
| VASP | r2scan+rvv10 (spin, charge -1) | 600 | Li35Sc2Cr2Fe2Ga4Al2P24 | 16.608 | 3 | −553.05557 | 1.228 | 0.5510 |
| VASP | r2scan+rvv10 (spin, charge -1) | 600 | Li35Sc2Cr2Fe2Ga4Al2P24 | 16.608 | 3 | −553.13283 | 0.983 | 0.2089 |
| VASP | r2scan+rvv10 (spin, charge -1) | 600 | Li35Sc2Cr2Fe2Ga4Al2P24 | 16.608 | 3 | −553.00011 | 1.254 | 0.5236 |
| VASP | r2scan+rvv10 (spin, charge -1) | 600 | Li35Sc2Cr2Fe2Ga4Al2P24 | 16.608 | 3 | −553.07457 | 1.024 | 0.1663 |
| VASP | r2scan+rvv10 (spin, charge -1) | 600 | Li35Sc2Cr2Fe2Ga4Al2P24 | 16.608 | 3 | −552.97708 | 1.265 | 0.4999 |
| VASP | r2scan+rvv10 (spin, charge -1) | 600 | Li35Sc2Cr2Fe2Ga4Al2P24 | 16.608 | 3 | −553.05027 | 1.028 | 0.1541 |
| VASP | r2scan+rvv10 (spin, charge -1) | 600 | Li35Sc2Cr2Fe2Ga4Al2P24 | 16.608 | 3 | −552.76974 | 1.405 | 0.4660 |
| VASP | r2scan+rvv10 (spin, charge -1) | 600 | Li35Sc2Cr2Fe2Ga4Al2P24 | 16.608 | 3 | −552.83316 | 1.189 | 0.1422 |
| VASP | r2scan+rvv10 (spin, charge -1) | 600 | Li35Sc2Cr2Fe2Ga4Al2P24 | 16.608 | 3 | −552.84241 | 1.175 | 0.1432 |
| VASP | r2scan+rvv10 (spin, charge -1) | 600 | Li35Sc2Cr2Fe2Ga4Al2P24 | 16.608 | 3 | −552.74042 | 1.463 | 0.4859 |
| VASP | r2scan+rvv10 (spin, charge -1) | 600 | Li35Sc2Cr2Fe2Ga4Al2P24 | 16.608 | 3 | −552.81245 | 1.206 | 0.1649 |
| VASP | r2scan+rvv10 (spin, charge -1) | 600 | Li35Sc2Cr2Fe2Ga4Al2P24 | 16.608 | 3 | −552.82115 | 1.229 | 0.1606 |
| VASP | r2scan+rvv10 (spin, charge -1) | 600 | Li35Sc2Cr2Fe2Ga4Al2P24 | 16.608 | 3 | −552.71684 | 1.227 | 0.4996 |
| VASP | r2scan+rvv10 (spin, charge -1) | 600 | Li35Sc2Cr2Fe2Ga4Al2P24 | 16.608 | 3 | −552.79201 | 0.991 | 0.1701 |
| VASP | r2scan+rvv10 (spin, charge -1) | 600 | Li35Sc2Cr2Fe2Ga4Al2P24 | 16.608 | 3 | −552.79721 | 0.963 | 0.1682 |
| VASP | r2scan+rvv10 (spin, charge -1) | 600 | Li35Sc2Cr2Fe2Ga4Al2P24 | 16.608 | 3 | −552.72680 | 1.246 | 0.4984 |
| VASP | r2scan+rvv10 (spin, charge -1) | 600 | Li35Sc2Cr2Fe2Ga4Al2P24 | 16.608 | 3 | −552.79767 | 1.019 | 0.2184 |
| VASP | r2scan+rvv10 (spin, charge -1) | 600 | Li35Sc2Cr2Fe2Ga4Al2P24 | 16.608 | 3 | −552.81556 | 1.084 | 0.0394 |
| VASP | r2scan+rvv10 (spin, charge -1) | 600 | Li35Sc2Cr2Fe2Ga4Al2P24 | 16.608 | 3 | −552.82083 | 1.084 | 0.0613 |
| VASP | r2scan+rvv10 (spin, charge -1) | 600 | Li35Sc2Cr2Fe2Ga4Al2P24 | 16.608 | 3 | −552.72604 | 1.434 | 0.4957 |
| VASP | r2scan+rvv10 (spin, charge -1) | 600 | Li35Sc2Cr2Fe2Ga4Al2P24 | 16.608 | 3 | −552.80141 | 1.210 | 0.1537 |
| VASP | r2scan+rvv10 (spin, charge -1) | 600 | Li35Sc2Cr2Fe2Ga4Al2P24 | 16.608 | 3 | −552.81086 | 1.214 | 0.1470 |
